# Local structure and the atoms' vibrations: CsRbZn3AuH9, polymorph S148

The nominal charges in CsRbZn3AuH9 are Cs +1, Rb +1, Zn +2, Au +1 and H -1.

Local structure and the atoms' vibrations of polymorph S148: near contacts, from the learned potential's harmonic phonons
| Pair | Contacts in the primitive cell | Mean length (Å) | Static variance (Å²) | Thermal σ² at 20 K (Å²) | At 300 K | Range of lengths (Å) | Range of σ² at 300 K |
| --- | --- | --- | --- | --- | --- | --- | --- |
| H–H | 3 | 0.747 | 0.0000 | 0.0078 | 0.0078 | 0.746 to 0.748 | 0.0077 to 0.0078 |
| Zn–H | 16 | 1.718 | 0.0091 | 0.0144 | 0.0153 | 1.584 to 1.870 | 0.0099 to 0.0241 |
| Rb–H | 23 | 3.119 | 0.0619 | 0.0581 | 0.2665 | 2.758 to 3.618 | 0.0358 to 1.2080 |
| Cs–H from 2.84 Å | 19 | 3.087 | 0.0171 | 0.0350 | 0.0759 | 2.836 to 3.297 | 0.0308 to 0.2493 |
| Cs–H from 3.58 Å | 3 | 3.661 | 0.0068 | 0.1000 | 0.6625 | 3.579 to 3.774 | 0.1299 to 1.4431 |
| H–Au | 2 | 1.730 | 0.0000 | 0.0112 | 0.0115 | 1.726 to 1.734 | 0.0114 to 0.0116 |

The atoms' vibrations in S148, where β is the reduced partition function ratio for a nominal isotope one unit heavier than the element's mean mass
| Element | Kinetic energy at 300 K (meV) | Mean force constant (N/m) | 1000 ln β per mass unit at 300 K | At 600 K |
| --- | --- | --- | --- | --- |
| H | 96.39 | 106 | 1109.88 | 405.92 |
| Zn | 41.04 | 140 | 1.32 | 0.37 |
| Rb | 39.12 | 24 | 0.15 | 0.04 |
| Cs | 39.07 | 31 | 0.08 | 0.02 |
| Au | 39.66 | 150 | 0.17 | 0.05 |

Limits and warnings
The motion is harmonic, so the peaks are symmetric. These values have no error bar of their own. In a shaken cell the potential's harmonic forces are 1.01 times r²SCAN+rVV10's, and σ² goes as the inverse square root of that ratio when cold and as its inverse when hot.
For these phonons DFT's structure of S148 was relaxed afresh in the learned potential, which changed it by 0.0% in volume and up to 0.30 Å in an atom's place. The phonons are those of the result, which can differ from the search's structure too.
With the force constants interpolated between the supercell's own wave vectors, S148 has imaginary modes down to 0.29i THz, which are left out of any sum that meets them. At q = (1/2, 0, 1/2) in the conventional cell's reciprocal axes, interpolation gives 0.27i THz, and a supercell that holds that wave vector gives 0.27i THz. So the potential has a weak instability there, and values that hang on the lowest modes are unsure.
In S148 88% of the rms force at 100 K isn't harmonic, so its values at that temperature and above are rough.
No separate long-range electric term is added to the phonons, so the splitting of longitudinal from transverse optical modes is missing at Γ and rough near it.
The Rb–H shell has no clear end, as the next distance after 3.618 Å is 3.824 Å.
The Cs–H shell has no clear end, as the next distance after 3.774 Å is 4.135 Å.
No G(r) is given for neutrons, since the mean scattering length that divides it is near zero or isn't tabulated.
Hydrogen's ln β is rough, since it is first order in a mass that doubles.

Wall time and hardware
The phonons, the pair distributions and the neutron spectra together, in the learned potential, for S148 (30 atoms in the cell): 33 s on one H100 and 20 CPU cores, both shared with up to five other calculations.
